# Phonons of Rh in DFT: GeRh8Au3

Calculated with VASP (r²SCAN+rVV10) and phonopy.

## The displacements

| Run | Atom | Displacement (Å) | Energy above the undisplaced cell (meV) | Restoring force over displacement (eV/Å²) | Electronic steps |
| --- | --- | --- | --- | --- | --- |
| 1 | Rh 1 | 0.0000 0.0141 0.0141 | 2.39 | 12.127 | 27 |
| 2 | Rh 1 | 0.0000 −0.0141 −0.0141 | 2.39 | 12.141 | 27 |

## The run that the report quotes

```
DAV:  21    -0.619567940286E+03    0.42545E-03   -0.80116E-04 14416   0.143E-01    0.122E+00
DAV:  22    -0.619567917768E+03    0.22518E-04   -0.20452E-04 15608   0.692E-02    0.884E-01
DAV:  23    -0.619567966620E+03   -0.48852E-04   -0.37886E-04 14424   0.964E-02    0.250E-01
DAV:  24    -0.619567990845E+03   -0.24225E-04   -0.18297E-05  6384   0.270E-02    0.795E-02
DAV:  25    -0.619568020840E+03   -0.29996E-04   -0.54283E-05 11880   0.256E-02    0.692E-02
DAV:  26    -0.619567951791E+03    0.69049E-04   -0.15825E-04 13368   0.699E-02    0.111E-01
DAV:  27    -0.619567945221E+03    0.65703E-05   -0.26958E-06  5872   0.945E-03
   1 F= -.61956795E+03 E0= -.61950558E+03  d E =-.124725E+00
```

```
  FREE ENERGIE OF THE ION-ELECTRON SYSTEM (eV)
  ---------------------------------------------------
  free  energy   TOTEN  =      -619.56794522 eV

  energy  without entropy=     -619.44322016  energy(sigma->0) =     -619.50558269
 POSITION                                       TOTAL-FORCE (eV/Angst)
 -----------------------------------------------------------------------------------
      0.00000      5.66849      5.66849        -0.000000      0.171693      0.171693
      0.00000      1.89421      1.89421        -0.000000     -0.035533     -0.035533
      0.00000      3.78842      3.78842        -0.000000     -0.040226     -0.040226
      1.89421      0.00000      1.89421        -0.020652      0.003807     -0.016257
      1.89421      1.89421      3.78842         0.000037     -0.007537     -0.007648
      1.89421      3.78842      5.68263         0.021552     -0.017040      0.003819
      3.78842      0.00000      3.78842        -0.021552      0.003819     -0.017040
      3.78842      1.89421      5.68263         0.020652     -0.016257      0.003807
      3.78842      3.78842      7.57684        -0.000037     -0.007648     -0.007537
      1.89421      1.89421      0.00000        -0.020652     -0.016257      0.003807
      1.89421      3.78842      1.89421         0.000037     -0.007648     -0.007537
      1.89421      5.68263      3.78842         0.021552      0.003819     -0.017040
      3.78842      1.89421      1.89421        -0.002150     -0.005263     -0.005263
      3.78842      3.78842      3.78842         0.002293     -0.005156     -0.005156
      3.78842      5.68263      5.68263        -0.000058      0.001849      0.001849
      5.68263      1.89421      3.78842        -0.000000      0.004416      0.004271
      5.68263      3.78842      5.68263        -0.000000     -0.004468      0.001575
      5.68263      5.68263      7.57684        -0.000000      0.001772     -0.004646
      3.78842      3.78842      0.00000        -0.021552     -0.017040      0.003819
      3.78842      5.68263      1.89421         0.020652      0.003807     -0.016257
      3.78842      7.57684      3.78842        -0.000037     -0.007537     -0.007648
      5.68263      3.78842      1.89421        -0.000000      0.004271      0.004416
      5.68263      5.68263      3.78842        -0.000000      0.001575     -0.004468
      5.68263      7.57684      5.68263        -0.000000     -0.004646      0.001772
      7.57684      3.78842      3.78842        -0.002293     -0.005156     -0.005156
      7.57684      5.68263      5.68263         0.000058      0.001849      0.001849
      7.57684      7.57684      7.57684         0.002150     -0.005263     -0.005263
 -----------------------------------------------------------------------------------
    total drift:                                0.000000      0.000217      0.000217
```

## Frequencies at the wave vectors that the supercell holds, in THz

(0.000, −0.333, 0.000): 3.72 3.72 6.89

(0.000, 0.333, −0.333): 4.46 6.02 6.23

(0.000, −0.333, −0.333): 5.00 5.00 6.99
